# Optical properties: Ca9Ge4Kr5O27, polymorph S3

The nominal charges in Ca9Ge4Kr5O27 are Ca +2, Ge +4, Kr +4 and O -2.

Optical properties of Ca9Ge4Kr5O27 in polymorph S3
Structure: S3 (P1), 45 atoms
Spins: parallel, the lowest order found in this cell; U − J: none
Method: independent electrons in r²SCAN+rVV10, shifted by 0.97 eV to HSE06's gap
Left out: excitons, local fields (not in the ±; a field response has them), transitions that need a phonon, spin–orbit coupling in the spectrum, bands over 24 eV up, transitions within an open shell
Not converged: absorption just above the edge, and so its onset and a film's efficiency


VASP, diagonal of the static dielectric tensor before the shift (principal values and birefringence use the whole tensor)
     E(ev)        X           Y           Z
    0.000000    3.153286    2.890908    2.628745

VASP, HSE06's levels at the band edges (eV)
 spin component 2
 k-point     5 :       0.5000    0.3333    0.0000
  band No.  band energies     occupation
    169       0.0444      1.00000
    170       1.2069      1.00000
    171       2.9530      0.00000
    172       2.9634      0.00000
 spin component 2
 k-point     1 :       0.0000    0.0000    0.0000
  band No.  band energies     occupation
    169       0.2264      1.00000
    170       1.1665      1.00000
    171       2.9238      0.00000
    172       3.0481      0.00000

Direct transitions in r²SCAN+rVV10, with oscillator strengths f along x, y, z
lowest: 0.771 eV at (0.5, 0.333, 0) in spin 2, (O p 96%) → (O p 96%), f = 0.0002, 0.0000, 0.0001
lowest with f ≥ 0.05: 0.896 eV at (0.5, 0.333, 0) in spin 2, (O p 96%) → (O p 96%), f = 0.2336, 0.0069, 0.0154

First and highest prominent peaks of the mean ε₂ below 12 eV
2.04 eV: 0.85, O p → O p 93%
4.12 eV: 0.24, O p → O p 85%
8.66 eV: 2.56, O p → Ca d 38% and O p → O p 36%

Gap within each spin, in r²SCAN and in HSE06, both at 500 eV on a 3×2×1 mesh plus the band edges' points, with no rVV10 (eV)
spin 1: 4.45, 5.27
spin 2: 0.74, 1.72

Colour of daylight after 10 µm (CIELAB)
after the shift: L* 1, a* 11, b* -19
with no shift: L* 1, a* 7, b* 2

Values (± is the change between k-meshes, and at least the last digit; the spectrum's two meshes share their count along a₃)
Gap in r²SCAN+rVV10 (eV): 0.74
Gap in HSE06 (eV): 1.72 ± 0.01
Least direct gap after the shift (eV): 1.75 ± 0.01
Mean electronic permittivity after the shift: 2.62 ± 0.01
Most that the missing bands could add to it, by the sum rule: 0.48
Mean permittivity with no shift: 2.89
Mean index at 1064 nm: 1.644 ± 0.001
Birefringence at 1064 nm without local fields: 0.169 ± 0.001
Energy at which absorption first reaches 1 per µm (eV): 1.79 ± 0.01
Absorption 0.5 eV above the least direct gap (1/µm): 3.2 ± 0.1
Ideal solar efficiency of a 500 nm film (%): 22.3 ± 0.1
Solar limit of a perfect absorber with the same gap (%): 28.7 ± 0.1



Wall time and hardware
r²SCAN+rVV10, self-consistent (for the spectrum), in VASP at 600 eV, 45 atoms of S3 (P1), 4 k-points, 225 bands: 588 s on 60 CPU cores (AMD EPYC)
r²SCAN+rVV10, self-consistent (for the spectrum), in VASP at 600 eV, 45 atoms of S3 (P1), 4 k-points, 219 bands: 136 s on 60 CPU cores (AMD EPYC)
r²SCAN+rVV10, dielectric function at the held density (for the spectrum), in VASP at 600 eV, 45 atoms of S3 (P1), 4 k-points, 420 bands: 316 s on 60 CPU cores (AMD EPYC)
r²SCAN+rVV10, dielectric function at the held density (for the spectrum), in VASP at 600 eV, 45 atoms of S3 (P1), 7 k-points, 420 bands: 672 s on 60 CPU cores (AMD EPYC)
r²SCAN+rVV10, dipoles at single k-points at the held density (for the spectrum), in VASP at 600 eV, 45 atoms of S3 (P1), 2 k-points, 240 bands: 371 s on 60 CPU cores (AMD EPYC)
r²SCAN, self-consistent (for HSE06's gap; the 2 passes that it took to settle the electrons), in VASP at 500 eV, 45 atoms of S3 (P1), 4 k-points, 220 bands: 835 s on 16 CPU cores (AMD EPYC)
r²SCAN, continued with the band edges' points (for HSE06's gap), in VASP at 500 eV, 45 atoms of S3 (P1), 5 k-points, 220 bands: 319 s on 16 CPU cores (AMD EPYC)
HSE06, self-consistent from converged r²SCAN orbitals (for HSE06's gap), in VASP at 500 eV, 45 atoms of S3 (P1), 5 k-points, 192 bands: 4190 s on 16 CPU cores (AMD EPYC)
r²SCAN, self-consistent (for the error bar of HSE06's gap; the 3 passes that it took to settle the electrons), in VASP at 500 eV, 45 atoms of S3 (P1), 2 k-points, 220 bands: 949 s on 16 CPU cores (AMD EPYC)
r²SCAN, continued with the band edges' points (for the error bar of HSE06's gap), in VASP at 500 eV, 45 atoms of S3 (P1), 3 k-points, 220 bands: 149 s on 16 CPU cores (AMD EPYC)
HSE06, self-consistent from converged r²SCAN orbitals (for the error bar of HSE06's gap), in VASP at 500 eV, 45 atoms of S3 (P1), 3 k-points, 192 bands: 833 s on 16 CPU cores (AMD EPYC)

Further known sources of error: the limited number of empty bands.
